# Local structure and the atoms' vibrations: KV12Ag2Au9O36, polymorph S374

The nominal charges in KV12Ag2Au9O36 are K +1, V +5, Ag +1, Au +1 and O -2.

Local structure and the atoms' vibrations of polymorph S374: near contacts, from the learned potential's harmonic phonons
| Pair | Contacts in the primitive cell | Mean length (Å) | Static variance (Å²) | Thermal σ² at 20 K (Å²) | At 300 K | Range of lengths (Å) | Range of σ² at 300 K |
| --- | --- | --- | --- | --- | --- | --- | --- |
| K–O from 2.58 Å | 7 | 2.780 | 0.0270 | 0.0078 | 0.0272 | 2.577 to 3.045 | 0.0108 to 0.0560 |
| K–O from 3.26 Å | 1 | 3.261 | 0.0000 | 0.0124 | 0.0681 | 3.261 to 3.261 | 0.0681 to 0.0681 |
| V–O | 48 | 1.730 | 0.0062 | 0.0018 | 0.0020 | 1.599 to 1.890 | 0.0014 to 0.0028 |
| Ag–O from 2.38 Å | 11 | 2.510 | 0.0170 | 0.0064 | 0.0299 | 2.380 to 2.796 | 0.0144 to 0.0815 |
| Ag–O from 3.07 Å | 1 | 3.067 | 0.0000 | 0.0105 | 0.0743 | 3.067 to 3.067 | 0.0743 to 0.0743 |
| Au–O | 18 | 2.000 | 0.0008 | 0.0021 | 0.0027 | 1.958 to 2.046 | 0.0023 to 0.0031 |

The atoms' vibrations in S374, where β is the reduced partition function ratio for a nominal isotope one unit heavier than the element's mean mass
| Element | Kinetic energy at 300 K (meV) | Mean force constant (N/m) | 1000 ln β per mass unit at 300 K | At 600 K |
| --- | --- | --- | --- | --- |
| O | 55.60 | 259 | 38.29 | 10.96 |
| K | 40.34 | 49 | 1.51 | 0.38 |
| V | 53.51 | 715 | 10.97 | 3.12 |
| Ag | 39.21 | 38 | 0.15 | 0.04 |
| Au | 39.99 | 200 | 0.24 | 0.06 |

Limits and warnings
The motion is harmonic, so the peaks are symmetric. These values have no error bar of their own.
In S374 55% of the rms force at 600 K isn't harmonic, so its values at that temperature and above are rough.
For Ag in S374 66% of the rms force isn't harmonic at 300 K, so that element's motion is rough from there.
No separate long-range electric term is added to the phonons, so the splitting of longitudinal from transverse optical modes is missing at Γ and rough near it.

Wall time and hardware
The phonons, the pair distributions and the neutron spectra together, in the learned potential, for S374 (60 atoms in the cell): 102 s on one H100 and 20 CPU cores, both shared with up to five other calculations.
